# Excerpts of the DFT runs: K2Ti3Al4SN8

Calculated with VASP (r²SCAN+rVV10).

The nominal charges in K2Ti3Al4SN8 are K +1, Ti +4, Al +3, S -2 and N -3.

VASP, the last line of OSZICAR for every state that had DFT:
polymorph F3, state F1-1, 36 atoms: 1 F= -.38978990E+03 E0= -.38978165E+03  d E =-.164942E-01
    E0 / atoms = -389.78165 / 36 = -10.82727 eV
polymorph F3, state F3-1, 36 atoms: 1 F= -.38978960E+03 E0= -.38978178E+03  d E =-.156475E-01
    E0 / atoms = -389.78178 / 36 = -10.82727 eV
polymorph F2, state F2-1, 36 atoms: 1 F= -.38978636E+03 E0= -.38978148E+03  d E =-.977363E-02
    E0 / atoms = -389.78148 / 36 = -10.82726 eV
polymorph F2, state F2-2, 36 atoms: 1 F= -.38978311E+03 E0= -.38977514E+03  d E =-.159425E-01
    E0 / atoms = -389.77514 / 36 = -10.82709 eV
polymorph F3, state F1-4, 36 atoms: 1 F= -.38973629E+03 E0= -.38973034E+03  d E =-.119008E-01
    E0 / atoms = -389.73034 / 36 = -10.82584 eV
polymorph F3, state F1-3, 36 atoms: 1 F= -.38973474E+03 E0= -.38972648E+03  d E =-.165066E-01
    E0 / atoms = -389.72648 / 36 = -10.82574 eV
polymorph F2, state F2-3, 36 atoms: 1 F= -.38972929E+03 E0= -.38972377E+03  d E =-.110417E-01
    E0 / atoms = -389.72377 / 36 = -10.82566 eV
polymorph F3, state F3-4, 36 atoms: 1 F= -.38972842E+03 E0= -.38972233E+03  d E =-.121866E-01
    E0 / atoms = -389.72233 / 36 = -10.82562 eV
polymorph F2, state F2-4, 36 atoms: 1 F= -.38972918E+03 E0= -.38972211E+03  d E =-.141485E-01
    E0 / atoms = -389.72211 / 36 = -10.82561 eV
polymorph S37, state S37, 36 atoms: 1 F= -.38907660E+03 E0= -.38906448E+03  d E =-.242489E-01
    E0 / atoms = -389.06448 / 36 = -10.80735 eV
polymorph F3, state F1-6, 36 atoms: 1 F= -.38892831E+03 E0= -.38891862E+03  d E =-.193750E-01
    E0 / atoms = -388.91862 / 36 = -10.80329 eV
polymorph F3, state F3-6, 36 atoms: 1 F= -.38888351E+03 E0= -.38887537E+03  d E =-.162700E-01
    E0 / atoms = -388.87537 / 36 = -10.80209 eV
polymorph S251, state S251, 36 atoms: 1 F= -.38833708E+03 E0= -.38833708E+03  d E =-.372030E-31
    E0 / atoms = -388.33708 / 36 = -10.78714 eV
polymorph F3, state F1-SQS, 36 atoms: 1 F= -.38512103E+03 E0= -.38510829E+03  d E =-.254847E-01
    E0 / atoms = -385.10829 / 36 = -10.69745 eV

VASP's OSZICAR for state F3-1:
       N       E                     dE             d eps       ncg     rms          rms(c)
DAV:   1    -0.390587249711E+03   -0.39059E+03   -0.99241E+00 18320   0.204E+01    0.586E+00
DAV:   2    -0.390227440122E+03    0.35981E+00   -0.44822E+00 19680   0.176E+01    0.405E+00
DAV:   3    -0.389838833843E+03    0.38861E+00   -0.60780E-01 18896   0.106E+01    0.293E+00
DAV:   4    -0.389803434303E+03    0.35400E-01   -0.25018E-01 19088   0.356E+00    0.235E+00
DAV:   5    -0.390213969777E+03   -0.41054E+00   -0.30865E-01 18992   0.607E+00    0.383E+00
DAV:   6    -0.389777768352E+03    0.43620E+00   -0.21523E-01 18480   0.495E+00    0.575E-01
DAV:   7    -0.389797486267E+03   -0.19718E-01   -0.68301E-02 18688   0.155E+00    0.508E-01
DAV:   8    -0.389794411704E+03    0.30746E-02   -0.14630E-02 19480   0.754E-01    0.383E-01
DAV:   9    -0.389791645133E+03    0.27666E-02   -0.22852E-03 19568   0.377E-01    0.231E-01
DAV:  10    -0.389790371272E+03    0.12739E-02   -0.13335E-03 18776   0.257E-01    0.173E-01
DAV:  11    -0.389789721696E+03    0.64958E-03   -0.10152E-03 18960   0.202E-01    0.734E-02
DAV:  12    -0.389789586059E+03    0.13564E-03   -0.43630E-04 17040   0.127E-01    0.365E-02
DAV:  13    -0.389789613449E+03   -0.27390E-04   -0.14425E-04 16104   0.621E-02    0.266E-02
DAV:  14    -0.389789590503E+03    0.22946E-04   -0.21806E-05 11464   0.517E-02    0.127E-02
DAV:  15    -0.389789616884E+03   -0.26381E-04   -0.10339E-05  8952   0.444E-02    0.197E-02
DAV:  16    -0.389789602483E+03    0.14401E-04   -0.63140E-06  8568   0.373E-02    0.583E-03
DAV:  17    -0.389789600089E+03    0.23938E-05   -0.65334E-06  8792   0.202E-02
   1 F= -.38978960E+03 E0= -.38978178E+03  d E =-.156475E-01

VASP's OUTCAR for state F3-1, positions and forces, with the atoms in the order N N N N N N N N N N N N N N N N Al Al Al Al Al Al Al Al S S K K K K Ti Ti Ti Ti Ti Ti:
 POSITION                                       TOTAL-FORCE (eV/Angst)
 -----------------------------------------------------------------------------------
      1.62237      2.04006     11.58820        -0.011245      0.004392     -0.004193
      0.05460      1.17851      9.38061        -0.003635      0.006511     -0.001558
      1.61329      0.32482      7.16557         0.008404     -0.005917     -0.006503
      0.04021      1.15392      4.66954        -0.000272     -0.000452     -0.004762
      1.60974      0.30858      2.16833        -0.000187      0.000344     -0.004977
     -1.51627      0.51218     29.62748         0.000185      0.000659     -0.002292
      0.05331     -0.33512     27.16495         0.000010      0.003225      0.002734
      1.61598      4.59086     19.33981         0.000994      0.001271     -0.008295
      0.04984      4.65102     11.61570        -0.008745      0.004956     -0.010061
      1.62186      3.82095      9.36781        -0.005330      0.005158     -0.000380
      0.03932      2.95149      7.16110         0.010981     -0.003699      0.002467
      1.60728      3.78833      4.67075         0.000775     -0.001677     -0.003324
      0.03683      2.94552      2.16983        -0.000356      0.000603     -0.006355
      0.05104      3.13912     29.61055        -0.000384     -0.000402     -0.000289
      1.62106      2.23567     27.04331         0.000939     -0.000936      0.008943
      0.04905      1.93483     19.32682         0.000061      0.010610     -0.003053
      1.61067      0.29751      5.29607         0.002632     -0.001697      0.001923
      0.03947      1.16469      2.79512         0.000009     -0.000887      0.001792
      1.60984      0.30426      0.29012         0.000466     -0.002019     -0.001331
      1.62336      0.48489     27.73849        -0.000280     -0.002413     -0.003827
      1.61919      1.11079     19.94627         0.000929      0.005604      0.017631
      0.03758      2.93025      5.29174         0.003196     -0.002029      0.004056
      1.60672      3.80301      2.79754        -0.000398     -0.001501      0.000730
      0.03707      2.91868      0.29846        -0.000455      0.000407     -0.005126
      1.61951      1.10628     22.24999         0.000463     -0.001097      0.007556
      0.04791      3.70940     16.37666         0.000493     -0.001635      0.003184
      1.62103      1.07095     16.78489         0.000393     -0.000296     -0.005018
      0.05063      1.14191     24.80082        -0.001176      0.002607     -0.014822
      1.61972      3.73575     13.72287         0.000322     -0.000173      0.005738
      0.04687      3.73796     21.80222        -0.001248     -0.001608      0.009564
      1.62326      0.24750     10.79376         0.007165     -0.002628     -0.006879
      1.57816      2.14949      8.13003        -0.012234     -0.004383      0.007998
      0.05134      2.86179     10.74335         0.012796     -0.015625     -0.009776
      0.00228      4.78619      8.15332        -0.006109      0.003676      0.008730
      0.05056      3.14462     27.62572         0.000589      0.001068      0.005601
      0.04646      3.70138     18.68336         0.000253     -0.000016      0.014175
 -----------------------------------------------------------------------------------
    total drift:                               -0.000550      0.001574     -0.019724
